# Local structure and the atoms' vibrations: Ca2GaBr3O10, polymorph S6

The nominal charges in Ca2GaBr3O10 are Ca +2, Ga +1, Br +5 and O -2.

Local structure and the atoms' vibrations of polymorph S6: near contacts, from the learned potential's harmonic phonons
| Pair | Contacts in the primitive cell | Mean length (Å) | Static variance (Å²) | Thermal σ² at 20 K (Å²) | At 300 K | Range of lengths (Å) | Range of σ² at 300 K |
| --- | --- | --- | --- | --- | --- | --- | --- |
| O–O | 8 | 1.207 | 0.0000 | 0.0013 | 0.0013 | 1.205 to 1.208 | 0.0013 to 0.0013 |
| Ca–O from 2.27 Å | 10 | 2.348 | 0.0071 | 0.0045 | 0.0083 | 2.273 to 2.513 | 0.0063 to 0.0135 |
| Ca–O from 3.03 Å | 1 | 3.034 | 0.0000 | 0.0179 | 0.1369 | 3.034 to 3.034 | 0.1369 to 0.1369 |
| Ga–O | 6 | 1.845 | 0.0006 | 0.0021 | 0.0026 | 1.817 to 1.876 | 0.0023 to 0.0029 |
| Ca–Br from 2.79 Å | 17 | 3.017 | 0.0085 | 0.0042 | 0.0150 | 2.788 to 3.185 | 0.0068 to 0.0244 |
| Ca–Br from 3.66 Å | 2 | 3.691 | 0.0012 | 0.0093 | 0.0706 | 3.656 to 3.726 | 0.0692 to 0.0720 |
| Ga–Br | 2 | 2.354 | 0.0000 | 0.0017 | 0.0033 | 2.352 to 2.356 | 0.0033 to 0.0033 |

The atoms' vibrations in S6, where β is the reduced partition function ratio for a nominal isotope one unit heavier than the element's mean mass
| Element | Kinetic energy at 300 K (meV) | Mean force constant (N/m) | 1000 ln β per mass unit at 300 K | At 600 K |
| --- | --- | --- | --- | --- |
| O | 56.77 | 368 | 40.95 | 13.82 |
| Ca | 42.06 | 107 | 3.09 | 0.79 |
| Ga | 44.50 | 342 | 3.13 | 0.83 |
| Br | 39.73 | 61 | 0.46 | 0.12 |

Limits and warnings
The motion is harmonic, so the peaks are symmetric. These values have no error bar of their own.
With the force constants interpolated between the supercell's own wave vectors, S6 has imaginary modes down to 0.29i THz, which are left out of any sum that meets them. At q = (1/2, 0, 0) in the conventional cell's reciprocal axes, interpolation gives 0.29i THz, and a supercell that holds that wave vector gives 0.31i THz. So the structure may distort when cold, and values that hang on the lowest modes are unsure.
The potential has no spins, so magnetic order, its heat capacity and its coupling to the lattice are left out.
In S6 97% of the rms force at 100 K isn't harmonic, so its values at that temperature and above are rough.
No separate long-range electric term is added to the phonons, so the splitting of longitudinal from transverse optical modes is missing at Γ and rough near it.

Wall time and hardware
The phonons, the pair distributions and the neutron spectra together, in the learned potential, for S6 (32 atoms in the cell): 32 s on one H100 and 20 CPU cores, both shared with up to five other calculations.
